# Tests for magnetic moments: K4TlSb6AuO18

The nominal charges in K4TlSb6AuO18 are K +1, Tl +1, Sb +5, Au +1 and O -2.

Our DFT code, spin-polarised r²SCAN, polymorph F1-1, seeded moments: parallel (some lines and columns)
Crystal: 60 atoms, lattice volume = 929.761 Å³
Starting moments: Σ|m| = 60 μB on 60 of 60 sites
SCF iter   1: F=-159849.096031 eV  dr2=2.51e2  M=6.293 μB ∫|m|=10.238 μB
SCF iter   2: F=-160017.406563 eV  dr2=5.52e1  M=0.000 μB ∫|m|=6.252 μB
SCF iter  10: F=-160043.750011 eV  dr2=3.75e-4  M=0.000 μB ∫|m|=0.362 μB
SCF iter  19: F=-160043.752720 eV  dr2=6.19e-10  M=0.000 μB ∫|m|=0.000 μB
SCF converged after 19 iterations
Magnetization: 0.0000 μB (266.0000 up, 266.0000 down)
Absolute magnetization: 0.0001 μB (∫|ρ↑−ρ↓|, with the PAW one-centre terms)
E sigma→0 (E₀):  -160043.752720 eV

Our DFT code, spin-polarised r²SCAN, polymorph F1-1, seeded moments: opposed 1 (some lines and columns)
Crystal: 60 atoms, lattice volume = 929.761 Å³
Starting moments: Σ|m| = 60 μB on 60 of 60 sites
SCF iter   1: F=-159824.505194 eV  dr2=2.76e2  M=-0.033 μB ∫|m|=12.248 μB
SCF iter   2: F=-160028.005676 eV  dr2=3.69e1  M=0.000 μB ∫|m|=8.174 μB
SCF iter  10: F=-160043.749455 eV  dr2=1.58e-4  M=0.000 μB ∫|m|=0.381 μB
SCF iter  19: F=-160043.752720 eV  dr2=1.97e-10  M=0.000 μB ∫|m|=0.000 μB
SCF converged after 19 iterations
Magnetization: 0.0000 μB (266.0000 up, 266.0000 down)
Absolute magnetization: 0.0001 μB (∫|ρ↑−ρ↓|, with the PAW one-centre terms)
E sigma→0 (E₀):  -160043.752720 eV

Our DFT code, spin-polarised r²SCAN, polymorph F1-1, seeded moments: opposed 2 (some lines and columns)
Crystal: 60 atoms, lattice volume = 929.761 Å³
Starting moments: Σ|m| = 60 μB on 60 of 60 sites
SCF iter   1: F=-159843.042022 eV  dr2=2.57e2  M=1.023 μB ∫|m|=11.561 μB
SCF iter   2: F=-160016.753365 eV  dr2=5.47e1  M=0.000 μB ∫|m|=7.859 μB
SCF iter  11: F=-160043.752360 eV  dr2=2.35e-4  M=0.000 μB ∫|m|=0.098 μB
SCF iter  20: F=-160043.752720 eV  dr2=7.19e-11  M=0.000 μB ∫|m|=0.000 μB
SCF converged after 20 iterations
Magnetization: 0.0000 μB (266.0000 up, 266.0000 down)
Absolute magnetization: 0.0000 μB (∫|ρ↑−ρ↓|, with the PAW one-centre terms)
E sigma→0 (E₀):  -160043.752720 eV

Our DFT code, spin-polarised r²SCAN, polymorph F1-2, seeded moments: parallel (some lines and columns)
Crystal: 60 atoms, lattice volume = 929.629 Å³
Starting moments: Σ|m| = 60 μB on 60 of 60 sites
SCF iter   1: F=-159847.987991 eV  dr2=2.52e2  M=6.249 μB ∫|m|=10.211 μB
SCF iter   2: F=-160017.536947 eV  dr2=5.50e1  M=0.000 μB ∫|m|=6.248 μB
SCF iter  10: F=-160043.737095 eV  dr2=3.57e-4  M=0.000 μB ∫|m|=0.361 μB
SCF iter  19: F=-160043.739778 eV  dr2=6.00e-10  M=0.000 μB ∫|m|=0.000 μB
SCF converged after 19 iterations
Magnetization: 0.0000 μB (266.0000 up, 266.0000 down)
Absolute magnetization: 0.0001 μB (∫|ρ↑−ρ↓|, with the PAW one-centre terms)
E sigma→0 (E₀):  -160043.739778 eV

Our DFT code, spin-polarised r²SCAN, polymorph F1-2, seeded moments: opposed 1 (some lines and columns)
Crystal: 60 atoms, lattice volume = 929.629 Å³
Starting moments: Σ|m| = 60 μB on 60 of 60 sites
SCF iter   1: F=-159828.292365 eV  dr2=2.72e2  M=-0.182 μB ∫|m|=12.238 μB
SCF iter   2: F=-160027.819942 eV  dr2=3.71e1  M=0.000 μB ∫|m|=8.216 μB
SCF iter  10: F=-160043.736520 eV  dr2=1.53e-4  M=0.000 μB ∫|m|=0.381 μB
SCF iter  19: F=-160043.739778 eV  dr2=2.08e-10  M=0.000 μB ∫|m|=0.000 μB
SCF converged after 19 iterations
Magnetization: 0.0000 μB (266.0000 up, 266.0000 down)
Absolute magnetization: 0.0001 μB (∫|ρ↑−ρ↓|, with the PAW one-centre terms)
E sigma→0 (E₀):  -160043.739778 eV

Our DFT code, spin-polarised r²SCAN, polymorph F1-2, seeded moments: opposed 2 (some lines and columns)
Crystal: 60 atoms, lattice volume = 929.629 Å³
Starting moments: Σ|m| = 60 μB on 60 of 60 sites
SCF iter   1: F=-159828.610091 eV  dr2=2.72e2  M=2.087 μB ∫|m|=11.885 μB
SCF iter   2: F=-160028.123882 eV  dr2=3.67e1  M=0.000 μB ∫|m|=8.107 μB
SCF iter  10: F=-160043.736049 eV  dr2=1.70e-4  M=0.000 μB ∫|m|=0.409 μB
SCF iter  19: F=-160043.739778 eV  dr2=2.19e-10  M=0.000 μB ∫|m|=0.000 μB
SCF converged after 19 iterations
Magnetization: 0.0000 μB (266.0000 up, 266.0000 down)
Absolute magnetization: 0.0001 μB (∫|ρ↑−ρ↓|, with the PAW one-centre terms)
E sigma→0 (E₀):  -160043.739778 eV

Our DFT code, spin-polarised r²SCAN, polymorph S15, seeded moments: parallel (some lines and columns)
Crystal: 60 atoms, lattice volume = 929.601 Å³
Starting moments: Σ|m| = 60 μB on 60 of 60 sites
SCF iter   1: F=-159831.258834 eV  dr2=2.69e2  M=5.537 μB ∫|m|=9.640 μB
SCF iter   2: F=-160014.773237 eV  dr2=5.89e1  M=0.000 μB ∫|m|=6.205 μB
SCF iter  10: F=-160043.694476 eV  dr2=6.58e-4  M=0.000 μB ∫|m|=0.296 μB
SCF iter  19: F=-160043.696329 eV  dr2=3.66e-10  M=0.000 μB ∫|m|=0.000 μB
SCF converged after 19 iterations
Magnetization: 0.0000 μB (266.0000 up, 266.0000 down)
Absolute magnetization: 0.0000 μB (∫|ρ↑−ρ↓|, with the PAW one-centre terms)
E sigma→0 (E₀):  -160043.696329 eV

Our DFT code, spin-polarised r²SCAN, polymorph S15, seeded moments: opposed 1 (some lines and columns)
Crystal: 60 atoms, lattice volume = 929.601 Å³
Starting moments: Σ|m| = 60 μB on 60 of 60 sites
SCF iter   1: F=-159834.138833 eV  dr2=2.66e2  M=1.506 μB ∫|m|=12.036 μB
SCF iter   2: F=-160014.216276 eV  dr2=5.82e1  M=0.000 μB ∫|m|=8.367 μB
SCF iter  11: F=-160043.695985 eV  dr2=2.23e-4  M=0.000 μB ∫|m|=0.091 μB
SCF iter  20: F=-160043.696329 eV  dr2=8.08e-11  M=0.000 μB ∫|m|=0.000 μB
SCF converged after 20 iterations
Magnetization: 0.0000 μB (266.0000 up, 266.0000 down)
Absolute magnetization: 0.0000 μB (∫|ρ↑−ρ↓|, with the PAW one-centre terms)
E sigma→0 (E₀):  -160043.696329 eV

Our DFT code, spin-polarised r²SCAN, polymorph S15, seeded moments: opposed 2 (some lines and columns)
Crystal: 60 atoms, lattice volume = 929.601 Å³
Starting moments: Σ|m| = 60 μB on 60 of 60 sites
SCF iter   1: F=-159832.465475 eV  dr2=2.67e2  M=1.993 μB ∫|m|=11.740 μB
SCF iter   2: F=-160016.488670 eV  dr2=5.49e1  M=0.000 μB ∫|m|=7.967 μB
SCF iter  11: F=-160043.695939 eV  dr2=2.28e-4  M=0.000 μB ∫|m|=0.102 μB
SCF iter  20: F=-160043.696329 eV  dr2=7.63e-11  M=0.000 μB ∫|m|=0.000 μB
SCF converged after 20 iterations
Magnetization: 0.0000 μB (266.0000 up, 266.0000 down)
Absolute magnetization: 0.0000 μB (∫|ρ↑−ρ↓|, with the PAW one-centre terms)
E sigma→0 (E₀):  -160043.696329 eV

Our DFT code, spin-polarised r²SCAN, polymorph S23, seeded moments: parallel (some lines and columns)
Crystal: 60 atoms, lattice volume = 938.313 Å³
Starting moments: Σ|m| = 60 μB on 60 of 60 sites
SCF iter   1: F=-159626.449972 eV  dr2=4.88e2  M=7.762 μB ∫|m|=12.236 μB
SCF iter   2: F=-160019.181685 eV  dr2=5.30e1  M=0.000 μB ∫|m|=6.285 μB
SCF iter  10: F=-160043.684591 eV  dr2=1.23e-3  M=0.000 μB ∫|m|=0.303 μB
SCF iter  19: F=-160043.687335 eV  dr2=7.00e-10  M=0.000 μB ∫|m|=0.000 μB
SCF converged after 19 iterations
Magnetization: 0.0000 μB (266.0000 up, 266.0000 down)
Absolute magnetization: 0.0000 μB (∫|ρ↑−ρ↓|, with the PAW one-centre terms)
E sigma→0 (E₀):  -160043.687335 eV

Our DFT code, spin-polarised r²SCAN, polymorph S23, seeded moments: opposed 1 (some lines and columns)
Crystal: 60 atoms, lattice volume = 938.313 Å³
Starting moments: Σ|m| = 60 μB on 60 of 60 sites
SCF iter   1: F=-159636.654539 eV  dr2=4.76e2  M=-0.788 μB ∫|m|=13.425 μB
SCF iter   2: F=-160015.540733 eV  dr2=5.71e1  M=0.000 μB ∫|m|=8.376 μB
SCF iter  11: F=-160043.686869 eV  dr2=3.23e-4  M=0.000 μB ∫|m|=0.120 μB
SCF iter  20: F=-160043.687335 eV  dr2=2.10e-10  M=0.000 μB ∫|m|=0.000 μB
SCF converged after 20 iterations
Magnetization: 0.0000 μB (266.0000 up, 266.0000 down)
Absolute magnetization: 0.0000 μB (∫|ρ↑−ρ↓|, with the PAW one-centre terms)
E sigma→0 (E₀):  -160043.687335 eV

Our DFT code, spin-polarised r²SCAN, polymorph S23, seeded moments: opposed 2 (some lines and columns)
Crystal: 60 atoms, lattice volume = 938.313 Å³
Starting moments: Σ|m| = 60 μB on 60 of 60 sites
SCF iter   1: F=-159620.036064 eV  dr2=4.93e2  M=1.052 μB ∫|m|=12.929 μB
SCF iter   2: F=-160017.472153 eV  dr2=5.44e1  M=0.000 μB ∫|m|=8.067 μB
SCF iter  11: F=-160043.686990 eV  dr2=2.73e-4  M=0.000 μB ∫|m|=0.101 μB
SCF iter  20: F=-160043.687335 eV  dr2=1.49e-10  M=0.000 μB ∫|m|=0.000 μB
SCF converged after 20 iterations
Magnetization: 0.0000 μB (266.0000 up, 266.0000 down)
Absolute magnetization: 0.0000 μB (∫|ρ↑−ρ↓|, with the PAW one-centre terms)
E sigma→0 (E₀):  -160043.687335 eV

Our DFT code, spin-polarised r²SCAN, polymorph S28, seeded moments: parallel (some lines and columns)
Crystal: 60 atoms, lattice volume = 928.592 Å³
Starting moments: Σ|m| = 60 μB on 60 of 60 sites
SCF iter   1: F=-159870.055170 eV  dr2=2.29e2  M=5.939 μB ∫|m|=10.276 μB
SCF iter   2: F=-160022.549116 eV  dr2=4.66e1  M=0.000 μB ∫|m|=6.215 μB
SCF iter  10: F=-160043.673515 eV  dr2=2.55e-4  M=0.000 μB ∫|m|=0.276 μB
SCF iter  19: F=-160043.675063 eV  dr2=1.95e-10  M=0.000 μB ∫|m|=0.000 μB
SCF converged after 19 iterations
Magnetization: 0.0000 μB (266.0000 up, 266.0000 down)
Absolute magnetization: 0.0000 μB (∫|ρ↑−ρ↓|, with the PAW one-centre terms)
E sigma→0 (E₀):  -160043.675063 eV

Our DFT code, spin-polarised r²SCAN, polymorph S28, seeded moments: opposed 1 (some lines and columns)
Crystal: 60 atoms, lattice volume = 928.592 Å³
Starting moments: Σ|m| = 60 μB on 60 of 60 sites
SCF iter   1: F=-159854.462532 eV  dr2=2.44e2  M=-1.191 μB ∫|m|=11.684 μB
SCF iter   2: F=-160014.533021 eV  dr2=5.77e1  M=0.000 μB ∫|m|=8.238 μB
SCF iter  11: F=-160043.674094 eV  dr2=6.75e-5  M=0.000 μB ∫|m|=0.201 μB
SCF iter  20: F=-160043.675063 eV  dr2=7.30e-11  M=0.000 μB ∫|m|=0.000 μB
SCF converged after 20 iterations
Magnetization: 0.0000 μB (266.0000 up, 266.0000 down)
Absolute magnetization: 0.0001 μB (∫|ρ↑−ρ↓|, with the PAW one-centre terms)
E sigma→0 (E₀):  -160043.675063 eV

Our DFT code, spin-polarised r²SCAN, polymorph S28, seeded moments: opposed 2 (some lines and columns)
Crystal: 60 atoms, lattice volume = 928.592 Å³
Starting moments: Σ|m| = 60 μB on 60 of 60 sites
SCF iter   1: F=-159852.589376 eV  dr2=2.46e2  M=0.421 μB ∫|m|=11.633 μB
SCF iter   2: F=-160013.786682 eV  dr2=5.90e1  M=0.000 μB ∫|m|=7.942 μB
SCF iter  11: F=-160043.674097 eV  dr2=7.43e-5  M=0.000 μB ∫|m|=0.200 μB
SCF iter  20: F=-160043.675063 eV  dr2=8.00e-11  M=0.000 μB ∫|m|=0.000 μB
SCF converged after 20 iterations
Magnetization: 0.0000 μB (266.0000 up, 266.0000 down)
Absolute magnetization: 0.0001 μB (∫|ρ↑−ρ↓|, with the PAW one-centre terms)
E sigma→0 (E₀):  -160043.675063 eV

Our DFT code, spin-polarised r²SCAN, polymorph S33, seeded moments: parallel (some lines and columns)
Crystal: 60 atoms, lattice volume = 939.145 Å³
Starting moments: Σ|m| = 60 μB on 60 of 60 sites
SCF iter   1: F=-159625.163110 eV  dr2=4.89e2  M=7.997 μB ∫|m|=12.391 μB
SCF iter   2: F=-160019.357558 eV  dr2=5.27e1  M=0.000 μB ∫|m|=6.298 μB
SCF iter  10: F=-160043.673501 eV  dr2=1.17e-3  M=0.000 μB ∫|m|=0.305 μB
SCF iter  19: F=-160043.676253 eV  dr2=7.47e-10  M=0.000 μB ∫|m|=0.000 μB
SCF converged after 19 iterations
Magnetization: 0.0000 μB (266.0000 up, 266.0000 down)
Absolute magnetization: 0.0000 μB (∫|ρ↑−ρ↓|, with the PAW one-centre terms)
E sigma→0 (E₀):  -160043.676253 eV

Our DFT code, spin-polarised r²SCAN, polymorph S33, seeded moments: opposed 1 (some lines and columns)
Crystal: 60 atoms, lattice volume = 939.145 Å³
Starting moments: Σ|m| = 60 μB on 60 of 60 sites
SCF iter   1: F=-159589.453295 eV  dr2=5.25e2  M=-0.831 μB ∫|m|=12.642 μB
SCF iter   2: F=-160018.857535 eV  dr2=5.23e1  M=0.000 μB ∫|m|=8.244 μB
SCF iter  10: F=-160043.674485 eV  dr2=1.03e-3  M=0.000 μB ∫|m|=0.180 μB
SCF iter  19: F=-160043.676253 eV  dr2=7.21e-10  M=0.000 μB ∫|m|=0.000 μB
SCF converged after 19 iterations
Magnetization: 0.0000 μB (266.0000 up, 266.0000 down)
Absolute magnetization: 0.0000 μB (∫|ρ↑−ρ↓|, with the PAW one-centre terms)
E sigma→0 (E₀):  -160043.676253 eV

Our DFT code, spin-polarised r²SCAN, polymorph S33, seeded moments: opposed 2 (some lines and columns)
Crystal: 60 atoms, lattice volume = 939.145 Å³
Starting moments: Σ|m| = 60 μB on 60 of 60 sites
SCF iter   1: F=-159569.929215 eV  dr2=5.46e2  M=-4.233 μB ∫|m|=13.711 μB
SCF iter   2: F=-160020.279838 eV  dr2=4.78e1  M=0.000 μB ∫|m|=7.983 μB
SCF iter  10: F=-160043.675817 eV  dr2=4.23e-4  M=0.000 μB ∫|m|=0.098 μB
SCF iter  19: F=-160043.676253 eV  dr2=3.39e-10  M=0.000 μB ∫|m|=0.000 μB
SCF converged after 19 iterations
Magnetization: 0.0000 μB (266.0000 up, 266.0000 down)
Absolute magnetization: 0.0000 μB (∫|ρ↑−ρ↓|, with the PAW one-centre terms)
E sigma→0 (E₀):  -160043.676253 eV

Our DFT code, spin-polarised r²SCAN, polymorph S68, seeded moments: parallel (some lines and columns)
Crystal: 60 atoms, lattice volume = 939.919 Å³
Starting moments: Σ|m| = 60 μB on 60 of 60 sites
SCF iter   1: F=-159548.205055 eV  dr2=5.70e2  M=8.338 μB ∫|m|=12.681 μB
SCF iter   2: F=-160018.931632 eV  dr2=5.36e1  M=0.000 μB ∫|m|=6.309 μB
SCF iter  10: F=-160043.638221 eV  dr2=1.27e-3  M=0.000 μB ∫|m|=0.164 μB
SCF iter  19: F=-160043.639737 eV  dr2=6.85e-10  M=0.000 μB ∫|m|=0.000 μB
SCF converged after 19 iterations
Magnetization: 0.0000 μB (266.0000 up, 266.0000 down)
Absolute magnetization: 0.0000 μB (∫|ρ↑−ρ↓|, with the PAW one-centre terms)
E sigma→0 (E₀):  -160043.639737 eV

Our DFT code, spin-polarised r²SCAN, polymorph S68, seeded moments: opposed 1 (some lines and columns)
Crystal: 60 atoms, lattice volume = 939.919 Å³
Starting moments: Σ|m| = 60 μB on 60 of 60 sites
SCF iter   1: F=-159537.512035 eV  dr2=5.80e2  M=0.765 μB ∫|m|=14.044 μB
SCF iter   2: F=-160018.045809 eV  dr2=5.14e1  M=0.000 μB ∫|m|=8.230 μB
SCF iter  10: F=-160043.639106 eV  dr2=5.06e-4  M=0.000 μB ∫|m|=0.127 μB
SCF iter  19: F=-160043.639737 eV  dr2=4.46e-10  M=0.000 μB ∫|m|=0.000 μB
SCF converged after 19 iterations
Magnetization: 0.0000 μB (266.0000 up, 266.0000 down)
Absolute magnetization: 0.0000 μB (∫|ρ↑−ρ↓|, with the PAW one-centre terms)
E sigma→0 (E₀):  -160043.639737 eV

Our DFT code, spin-polarised r²SCAN, polymorph S68, seeded moments: opposed 2 (some lines and columns)
Crystal: 60 atoms, lattice volume = 939.919 Å³
Starting moments: Σ|m| = 60 μB on 60 of 60 sites
SCF iter   1: F=-159530.538658 eV  dr2=5.88e2  M=1.935 μB ∫|m|=13.110 μB
SCF iter   2: F=-160016.909370 eV  dr2=5.54e1  M=0.000 μB ∫|m|=8.006 μB
SCF iter  10: F=-160043.637996 eV  dr2=8.60e-4  M=0.000 μB ∫|m|=0.182 μB
SCF iter  19: F=-160043.639737 eV  dr2=5.76e-10  M=0.000 μB ∫|m|=0.000 μB
SCF converged after 19 iterations
Magnetization: 0.0000 μB (266.0000 up, 266.0000 down)
Absolute magnetization: 0.0000 μB (∫|ρ↑−ρ↓|, with the PAW one-centre terms)
E sigma→0 (E₀):  -160043.639737 eV
